# A search for the whole electrode reaction for F2-14: Mn5Co3F26

Its self-consistent runs, the preliminary ones and those for corrections included. Energies and band edges depend on the cutoff and k-points, and different programs and functionals share no zero
| Program | Functional | Cutoff (eV) | Cell | Å³/atom | k-points | Energy (eV) | Pressure (GPa) | Largest force (eV/Å) |
| --- | --- | --- | --- | --- | --- | --- | --- | --- |
| VASP | r2scan+rvv10 (spin) | 500 | Mn4F16 | 12.759 | 8 | −160.50794 |  | 0.4167 |
| VASP | r2scan+rvv10 (spin) | 600 | Mn4F16 | 11.637 | 6 | −160.60097 | −0.020 | 0.0167 |
| VASP | r2scan+rvv10 | 500 | Mn4F16 | 11.637 | 8 | −150.71320 |  | 0.6230 |
| VASP | r2scan+rvv10 (spin) | 500 | Mn4F16 | 11.637 | 8 | −160.61188 |  | 0.0432 |
| VASP | r2scan+rvv10 (spin) | 500 | Mn4F16 | 11.637 | 10 | −160.62402 |  | 0.0879 |
| VASP | r2scan+rvv10 (spin) | 500 | Mn4F16 | 11.637 | 8 | −160.61039 |  | 0.0365 |
| VASP | r2scan+rvv10 (spin) | 500 | Mn8F32 | 11.637 | 7 | −321.16891 |  | 0.0856 |
| VASP | r2scan+rvv10 (spin) | 500 | Mn4F16 | 11.637 | 11 | −160.61370 |  | 0.0407 |
| VASP | r2scan+rvv10 (spin) | 600 | Mn4F16 | 11.637 | 27 | −160.61209 | −0.062 | 0.0689 |
| VASP | r2scan+rvv10 (spin) | 500 | Co1F6Mn1 | 11.317 | 14 | −67.31991 |  | 0.3071 |
| VASP | r2scan+rvv10 (spin) | 600 | Co1F6Mn1 | 11.270 | 14 | −66.93527 | 0.104 | 0.0128 |
| VASP | r2scan+rvv10 (spin) | 600 | Co1F6Mn1 | 11.283 | 18 | −66.93738 | 0.001 | 0.0049 |
| VASP | r2scan+rvv10 | 500 | Co1F6Mn1 | 11.283 | 30 | −63.59828 |  | 1.2166 |
| VASP | r2scan+rvv10 (spin) | 500 | Co1F6Mn1 | 11.283 | 30 | −66.89870 |  | 0.0152 |
| VASP | r2scan+rvv10 (spin) | 500 | Co1F6Mn1 | 11.283 | 30 | −66.45992 |  | 0.8894 |
| VASP | r2scan+rvv10 (spin) | 500 | Co1F6Mn1 | 11.283 | 30 | −67.39042 |  | 0.1288 |
| VASP | r2scan+rvv10 (spin) | 500 | Co2F12Mn2 | 11.283 | 52 | −134.71378 |  | 0.1288 |
| VASP | r2scan+rvv10 (spin) | 500 | Co1F6Mn1 | 11.283 | 36 | −66.90143 |  | 0.0157 |
| VASP | r2scan+rvv10 (spin) | 500 | Co2F12Mn2 | 11.283 | 52 | −134.75014 |  | 0.1306 |
| VASP | r2scan+rvv10 (spin) | 500 | Co2F12Mn2 | 11.283 | 15 | −134.72156 |  | 0.3004 |
| VASP | r2scan+rvv10 (spin) | 500 | Co2F12Mn2 | 11.283 | 52 | −134.72108 |  | 0.2615 |
| VASP | r2scan+rvv10 (spin) | 500 | Co1F6Mn1 | 12.875 | 23 | −66.75743 |  | 0.9738 |
| VASP | r2scan+rvv10 (spin) | 500 | Co1F6Mn1 | 12.875 | 23 | −66.83354 |  | 0.7562 |
| VASP | r2scan+rvv10 (spin) | 500 | Co2F12Mn2 | 12.875 | 36 | −133.55981 |  | 0.9381 |
| VASP | r2scan+rvv10 (spin) | 500 | Co1F6Mn1 | 12.875 | 24 | −66.75858 |  | 0.9743 |
| VASP | r2scan+rvv10 (spin) | 500 | Co1F6Mn1 | 11.281 | 51 | −67.28013 |  | 0.2717 |
| VASP | r2scan+rvv10 (spin) | 500 | Co1F6Mn1 | 11.283 | 19 | −66.90094 |  | 0.0146 |
| VASP | r2scan+rvv10 (spin) | 500 | Co1F6Mn1 | 11.281 | 51 | −67.28376 |  | 0.3619 |
| VASP | r2scan+rvv10 (spin) | 500 | Co1F6Mn1 | 11.281 | 51 | −67.37059 |  | 0.2479 |
| VASP | r2scan+rvv10 (spin) | 500 | Co1F6Mn1 | 11.281 | 51 | −67.37201 |  | 0.2110 |
| VASP | r2scan+rvv10 (spin) | 600 | Co1F6Mn1 | 11.036 | 14 | −67.44081 | −0.118 | 0.0252 |
| VASP | r2scan+rvv10 (spin) | 500 | Mn1Co1 | 11.459 | 19 | −30.18718 |  | 0.0000 |
| VASP | r2scan+rvv10 (spin) | 600 | Mn1Co1 | 11.325 | 40 | −30.25455 | 0.448 | 0.0000 |
| VASP | r2scan+rvv10 | 500 | Mn1Co1 | 11.325 | 84 | −28.25289 |  | 0.0000 |
| VASP | r2scan+rvv10 (spin) | 500 | Mn1Co1 | 11.325 | 84 | −30.21277 |  | 0.0000 |
| VASP | r2scan+rvv10 (spin) | 500 | Mn2Co2 | 11.325 | 45 | −59.33711 |  | 0.0000 |
| VASP | r2scan+rvv10 (spin) | 500 | Mn1Co1 | 11.325 | 85 | −30.21172 |  | 0.0000 |
| VASP | r2scan+rvv10 (spin) | 500 | Mn2Co2 | 11.325 | 189 | −59.47799 |  | 0.0000 |
| VASP | r2scan+rvv10 (spin) | 500 | Mn2Co2 | 11.325 | 115 | −59.62356 |  | 0.1949 |
| VASP | r2scan+rvv10 (spin) | 500 | Mn4Co4 | 11.325 | 65 | −118.79690 |  | 0.0000 |
| VASP | r2scan+rvv10 (spin) | 600 | Mn1Co1 | 11.325 | 168 | −30.25410 | 0.498 | 0.0000 |
| VASP | r2scan+rvv10 (spin) | 500 | Mn3Co1 | 11.700 | 24 | −61.09715 |  | 0.0000 |
| VASP | r2scan+rvv10 (spin) | 600 | Mn3Co1 | 13.385 | 27 | −61.60853 | −0.120 | 0.0000 |
| VASP | r2scan+rvv10 (spin) | 600 | Mn3Co1 | 13.527 | 24 | −61.63668 | 0.125 | 0.0000 |
| VASP | r2scan+rvv10 (spin) | 500 | Mn3Co1 | 13.527 | 58 | −62.38282 |  | 0.0000 |
| VASP | r2scan+rvv10 (spin) | 500 | Mn3Co1 | 13.527 | 58 | −61.52870 |  | 0.0000 |
| VASP | r2scan+rvv10 (spin) | 500 | Mn3Co1 | 13.527 | 58 | −60.86197 |  | 0.0000 |
| VASP | r2scan+rvv10 (spin) | 500 | Mn3Co1 | 13.527 | 91 | −61.78726 |  | 0.0000 |
| VASP | r2scan+rvv10 (spin) | 500 | Mn6Co2 | 13.527 | 32 | −122.94347 |  | 0.5256 |
| VASP | r2scan+rvv10 (spin) | 500 | Mn6Co2 | 13.527 | 32 | −123.42487 |  | 1.3817 |
| VASP | r2scan+rvv10 (spin) | 500 | Mn6Co2 | 13.527 | 32 | −122.58933 |  | 1.7545 |
| VASP | r2scan+rvv10 (spin) | 600 | Mn3Co1 | 12.674 | 24 | −62.52757 | 0.208 | 0.0000 |
| VASP | r2scan+rvv10 (spin) | 600 | Mn3Co1 | 12.674 | 210 | −62.52720 | 0.589 | 0.0000 |
| VASP | r2scan+rvv10 (spin) | 500 | Mn3Co1 | 11.700 | 64 | −61.09163 |  | 0.0000 |
| VASP | r2scan+rvv10 (spin) | 500 | Mn3Co1 | 11.700 | 64 | −62.28145 |  | 0.0000 |
| VASP | r2scan+rvv10 (spin) | 500 | Mn3Co1 | 11.700 | 64 | −62.28146 |  | 0.0000 |
| VASP | r2scan+rvv10 (spin) | 500 | Mn3Co1 | 12.674 | 58 | −61.44611 |  | 0.0000 |
| VASP | r2scan+rvv10 (spin) | 500 | Mn3Co1 | 12.674 | 58 | −62.46576 |  | 0.0000 |
| VASP | r2scan+rvv10 (spin) | 500 | Mn3Co1 | 12.674 | 58 | −60.64189 |  | 0.0000 |
| VASP | r2scan+rvv10 (spin) | 500 | Mn3Co1 | 12.674 | 91 | −61.74517 |  | 0.0000 |
| VASP | r2scan+rvv10 (spin) | 500 | Li1F1 | 8.176 | 20 | −13.27824 |  | 0.0000 |
| VASP | r2scan+rvv10 | 600 | Li1F1 | 7.865 | 16 | −13.28396 | 0.098 | 0.0000 |
| VASP | r2scan+rvv10 | 600 | Li1F1 | 7.865 | 56 | −13.28395 | −0.220 | 0.0000 |
